# Phonons of SiO2 in DFT: Si4SnPbO12

Calculated with VASP (r²SCAN+rVV10) and phonopy.

## The displacements

| Run | Atom | Displacement (Å) | Energy above the undisplaced cell (meV) | Restoring force over displacement (eV/Å²) | Electronic steps |
| --- | --- | --- | --- | --- | --- |
| 1 | O 1 | 0.0100 −0.0173 0.0000 | 8.42 | 19.412 | 9 |
| 2 | O 1 | −0.0100 −0.0173 0.0000 | 12.84 | 41.267 | 9 |
| 3 | O 1 | 0.0000 0.0000 −0.0200 | 9.67 | 26.947 | 9 |
| 4 | Si 49 | −0.0100 −0.0173 0.0000 | 14.57 | 50.502 | 9 |
| 5 | Si 49 | 0.0000 0.0000 −0.0200 | 14.42 | 49.470 | 9 |
| 6 | O 1 | −0.0100 0.0173 0.0000 | 8.30 | 18.900 | 9 |
| 7 | O 1 | 0.0100 0.0173 0.0000 | 13.17 | 43.558 | 9 |
| 8 | O 1 | 0.0000 0.0000 0.0200 | 9.94 | 25.933 | 9 |
| 9 | Si 49 | 0.0100 0.0173 0.0000 | 14.19 | 48.067 | 9 |
| 10 | Si 49 | 0.0000 0.0000 0.0200 | 14.42 | 49.476 | 9 |

## The run that the report quotes

```
DAV:   3    -0.704709444878E+03    0.90017E-02   -0.37358E-01   792   0.144E+00    0.202E+00
DAV:   4    -0.704690145896E+03    0.19299E-01   -0.67596E-02   800   0.933E-01    0.240E-01
DAV:   5    -0.704690201922E+03   -0.56026E-04   -0.41024E-03   808   0.222E-01    0.572E-02
DAV:   6    -0.704690246651E+03   -0.44729E-04   -0.11209E-04   800   0.393E-02    0.417E-02
DAV:   7    -0.704690277665E+03   -0.31014E-04   -0.36046E-05   784   0.222E-02    0.915E-03
DAV:   8    -0.704690282814E+03   -0.51484E-05   -0.23913E-06   464   0.968E-03    0.377E-03
DAV:   9    -0.704690281599E+03    0.12148E-05   -0.12177E-06   440   0.513E-03
   1 F= -.70469028E+03 E0= -.70469028E+03  d E =-.170666E-29
```

```
  FREE ENERGIE OF THE ION-ELECTRON SYSTEM (eV)
  ---------------------------------------------------
  free  energy   TOTEN  =      -704.69028160 eV

  energy  without entropy=     -704.69028160  energy(sigma->0) =     -704.69028160
 POSITION                                       TOTAL-FORCE (eV/Angst)
 -----------------------------------------------------------------------------------
     -1.11278    -13.80859    -10.44747        -0.002456     -0.001476     -0.024563
     -1.11278     -5.38327    -10.44747        -0.005036     -0.002303     -0.017350
     -3.54497     -9.59593    -10.44747        -0.002295     -0.002807     -0.014122
      1.31940     -9.59593    -10.44747        -0.004599     -0.005567     -0.016717
     -1.11278    -13.80859     -5.07339        -0.004315      0.235172      0.313205
     -1.11278     -5.38327     -5.07339        -0.001921      0.006566      0.003166
     -3.54497     -9.59593     -5.07339        -0.003813      0.003719     -0.000221
      1.31940     -9.59593     -5.07339         0.006304      0.011450     -0.003942
      0.75871    -13.19532     -8.65611         0.006903      0.014258     -0.017451
      0.75871     -4.77000     -8.65611        -0.018559      0.015816     -0.021136
     -1.67347     -8.98266     -8.65611         0.003619     -0.001463     -0.002872
      3.19090     -8.98266     -8.65611         0.001902     -0.012517     -0.004115
      0.75871    -13.19532     -3.28202        -0.016242      0.000515     -0.025390
      0.75871     -4.77000     -3.28202         0.008414     -0.001679     -0.004584
     -1.67347     -8.98266     -3.28202         0.002195     -0.000216     -0.004538
      3.19090     -8.98266     -3.28202        -0.000665      0.012555     -0.015106
      0.35407    -15.12272     -6.86475        -0.157548      0.024168      0.127868
      0.35407     -6.69739     -6.86475        -0.030599     -0.011706      0.015924
     -2.07811    -10.91006     -6.86475        -0.000211     -0.001510      0.005447
      2.78626    -10.91006     -6.86475        -0.006987     -0.002648      0.009541
      0.35407    -15.12272     -1.49066         0.003806     -0.000484     -0.016212
      0.35407     -6.69739     -1.49066         0.005761     -0.002216     -0.013969
     -2.07811    -10.91006     -1.49066         0.004808     -0.002872     -0.012074
      2.78626    -10.91006     -1.49066         0.002448     -0.000711     -0.011078
     -3.54497     -7.25473     -9.25751         0.005974     -0.008820     -0.008116
      1.31940     -7.25473     -9.25751        -0.012049     -0.016273     -0.018256
     -1.11278    -11.46739     -9.25751        -0.001833      0.006127      0.002491
     -1.11278     -3.04206     -9.25751        -0.003654      0.000208      0.002577
     -3.54497     -7.25473     -3.88342        -0.014768      0.006124      0.003208
      1.31940     -7.25473     -3.88342         0.011239     -0.002879     -0.010047
     -1.11278    -11.46739     -3.88342        -0.000090     -0.025654     -0.013677
     -1.11278     -3.04206     -3.88342        -0.004046      0.002100      0.004518
     -2.07811     -5.94060     -7.46615         0.013955      0.004873      0.007500
      2.78626     -5.94060     -7.46615         0.177493     -0.103209      0.301893
      0.35407    -10.15326     -7.46615         0.005375      0.000167      0.014675
      0.35407     -1.72793     -7.46615         0.001944     -0.000097      0.011321
     -2.07811     -5.94060     -2.09206        -0.006568      0.003850     -0.005130
      2.78626     -5.94060     -2.09206        -0.001802      0.003663     -0.012917
      0.35407    -10.15326     -2.09206        -0.003806      0.001886     -0.005694
      0.35407     -1.72793     -2.09206        -0.002984      0.004401     -0.002331
     -1.67347     -7.86800     -5.67478        -0.001835     -0.007883      0.020548
      3.19090     -7.86800     -5.67478        -0.055770     -0.156731      0.137381
      0.75871    -12.08066     -5.67478        -0.021593     -0.023809      0.027029
      0.75871     -3.65533     -5.67478         0.002573     -0.002493      0.016423
     -1.67347     -7.86800     -0.30070         0.004491     -0.000629     -0.000089
      3.19090     -7.86800     -0.30070         0.005528      0.000456     -0.005298
      0.75871    -12.08066     -0.30070         0.004905      0.002925     -0.003057
      0.75871     -3.65533     -0.30070         0.003877      0.002672     -0.001183
      3.73667     -6.47210     -6.24977         0.038524      0.000437     -0.989523
     -1.12770     -6.47210     -6.26977         0.003915      0.002447     -0.027742
      1.30448     -2.25943     -6.26977        -0.001866      0.001418     -0.017138
      1.30448    -10.68476     -6.26977         0.001933      0.006069     -0.027641
      3.73667     -6.47210     -0.89568        -0.001534      0.001594      0.032386
     -1.12770     -6.47210     -0.89568        -0.001756      0.001882      0.017733
      1.30448     -2.25943     -0.89568        -0.003891      0.000248      0.013963
      1.30448    -10.68476     -0.89568        -0.001465      0.001362      0.017663
     -3.55988     -6.16590     -8.06113        -0.060541     -0.011645      0.041952
      1.30448     -6.16590     -8.06113         0.097414      0.004289      0.041548
     -1.12770    -10.37856     -8.06113        -0.004884     -0.005072     -0.011500
     -1.12770     -1.95323     -8.06113         0.000449      0.009037     -0.017054
     -3.55988     -6.16590     -2.68704         0.013714     -0.012340      0.024335
      1.30448     -6.16590     -2.68704        -0.014348      0.004015      0.024258
     -1.12770    -10.37856     -2.68704        -0.003604      0.008337      0.018309
     -1.12770     -1.95323     -2.68704         0.004000     -0.011945      0.011568
     -2.60897     -8.42533     -9.85249        -0.004047      0.009298      0.011808
      2.25540     -8.42533     -9.85249         0.000200      0.017821      0.024348
     -0.17679    -12.63799     -9.85249         0.000614     -0.014357      0.024414
     -0.17679     -4.21266     -9.85249         0.009642     -0.007456      0.018563
     -2.60897     -8.42533     -4.47840         0.012434     -0.004435     -0.017266
      2.25540     -8.42533     -4.47840        -0.036479     -0.047381      0.041345
     -0.17679    -12.63799     -4.47840         0.056746      0.083173      0.041757
     -0.17679     -4.21266     -4.47840        -0.002638     -0.001814     -0.011568
 -----------------------------------------------------------------------------------
    total drift:                                0.000048      0.000786     -0.000123
```

## Frequencies at the wave vectors that the supercell holds, in THz

(0.000, 0.000, 0.500): 1.73 4.10 4.10 5.24 5.68 5.68 6.23 8.23 8.23 11.99 12.45 12.91 12.91 13.96 13.96 17.46 17.46 23.52 23.75 24.00 24.00 31.80 32.39 32.39 33.38 36.40 36.40

(0.000, 0.500, 0.000): 2.16 4.15 4.36 4.48 5.29 7.15 8.19 9.20 9.75 10.58 10.98 12.66 12.97 13.29 14.42 15.58 19.58 21.69 23.97 24.52 24.70 31.90 32.39 32.48 34.50 35.25 35.87

(0.500, 0.000, 0.500): 2.17 2.27 3.86 5.54 5.81 7.46 8.80 8.89 9.98 10.60 10.77 12.36 12.64 13.27 13.86 16.10 18.60 21.71 24.13 24.33 25.71 32.11 32.18 32.23 34.70 35.07 35.28

Further known sources of error: the phonons' missing dipole–dipole term; the form of the fit or interpolation.
